# A search for the first reaction for S7: TiXeO3

Its self-consistent runs, the preliminary ones and those for corrections included. Energies and band edges depend on the cutoff and k-points, and different programs and functionals share no zero
| Program | Functional | Cutoff (eV) | Cell | Å³/atom | k-points | Energy (eV) | Pressure (GPa) | Largest force (eV/Å) |
| --- | --- | --- | --- | --- | --- | --- | --- | --- |
| VASP | r2scan+rvv10 (spin) | 500 | O8 | 12.975 | 12 | −45.84282 |  | 0.6843 |
| VASP | r2scan+rvv10 (spin) | 600 | O8 | 16.454 | 12 | −46.56325 | 0.070 | 0.0352 |
| VASP | r2scan+rvv10 (spin) | 600 | O8 | 16.393 | 9 | −46.56359 | 0.007 | 0.0042 |
| VASP | r2scan+rvv10 | 500 | O8 | 16.393 | 9 | −40.87265 |  | 0.2181 |
| VASP | r2scan+rvv10 (spin) | 500 | O8 | 16.393 | 9 | −46.54343 |  | 0.1065 |
| VASP | r2scan+rvv10 (spin) | 500 | O8 | 16.393 | 9 | −46.54144 |  | 0.0978 |
| VASP | r2scan+rvv10 (spin) | 500 | O16 | 16.393 | 9 | −93.06973 |  | 0.0946 |
| VASP | r2scan+rvv10 (spin) | 500 | O16 | 16.393 | 10 | −93.08538 |  | 0.0902 |
| VASP | r2scan+rvv10 (spin) | 600 | O8 | 16.393 | 26 | −46.56325 | −0.108 | 0.0045 |
| VASP | r2scan+rvv10 (spin) | 500 | O8 | 12.975 | 24 | −45.84319 |  | 0.6848 |
| VASP | r2scan+rvv10 (spin) | 500 | O8 | 12.975 | 24 | −46.15198 |  | 0.6853 |
| VASP | r2scan+rvv10 (spin) | 500 | O16 | 12.975 | 22 | −92.15458 |  | 0.7489 |
| VASP | r2scan+rvv10 (spin) | 500 | Xe4 | 72.610 | 8 | −93.58586 |  | 0.0000 |
| VASP | r2scan+rvv10 | 600 | Xe4 | 57.810 | 4 | −93.69033 | −0.002 | 0.0000 |
| VASP | r2scan+rvv10 | 600 | Xe4 | 57.743 | 8 | −93.69119 | −0.000 | 0.0000 |
| VASP | r2scan+rvv10 | 600 | Xe4 | 57.743 | 16 | −93.69341 | −0.006 | 0.0000 |
| VASP | r2scan+rvv10 (spin) | 500 | Ti4O8 | 10.222 | 16 | −146.40333 |  | 0.0331 |
| VASP | r2scan+rvv10 | 600 | Ti4O8 | 10.145 | 12 | −146.45188 | 0.024 | 0.0081 |
| VASP | r2scan+rvv10 | 600 | Ti4O8 | 10.145 | 39 | −146.45347 | 0.033 | 0.0082 |
| VASP | r2scan+rvv10 (spin) | 500 | Ti2O4 | 10.403 | 15 | −73.14892 |  | 0.0108 |
| VASP | r2scan+rvv10 | 600 | Ti2O4 | 10.331 | 12 | −73.17050 | 0.100 | 0.0048 |
| VASP | r2scan+rvv10 | 600 | Ti2O4 | 10.331 | 42 | −73.17343 | 0.074 | 0.0068 |
| VASP | r2scan+rvv10 | 600 | O1H2 | 650.000 | 1 | −15.06425 | −0.002 | 0.0013 |
| VASP | r2scan+rvv10 | 600 | O1H2 | 650.000 | 1 | −15.06426 | −0.002 | 0.0012 |
| VASP | r2scan+rvv10 (spin) | 500 | H24O12 | 7.553 | 6 | −189.25167 |  | 0.1471 |
| VASP | r2scan+rvv10 | 600 | H24O12 | 7.623 | 6 | −189.36414 | 0.038 | 0.0126 |
| VASP | r2scan+rvv10 | 600 | H24O12 | 7.623 | 16 | −189.36338 | −0.244 | 0.0133 |
| VASP | r2scan+rvv10 (spin) | 500 | H24O12 | 7.799 | 6 | −189.14530 |  | 0.1302 |
| VASP | r2scan+rvv10 | 600 | H24O12 | 7.701 | 6 | −189.29031 | 0.011 | 0.0062 |
| VASP | r2scan+rvv10 | 600 | H24O12 | 7.701 | 18 | −189.29003 | −0.193 | 0.0065 |
| VASP | r2scan+rvv10 (spin) | 500 | H8O4 | 6.227 | 12 | −63.04217 |  | 0.1829 |
| VASP | r2scan+rvv10 | 600 | H8O4 | 6.064 | 12 | −63.09340 | 0.126 | 0.0226 |
| VASP | r2scan+rvv10 | 600 | H8O4 | 6.064 | 40 | −63.09294 | −0.169 | 0.0225 |
| VASP | r2scan+rvv10 (spin) | 500 | Ti6H4O14 | 11.330 | 9 | −249.92325 |  | 0.1562 |
| VASP | r2scan+rvv10 | 600 | Ti6H4O14 | 11.163 | 6 | −250.02122 | 0.105 | 0.0259 |
| VASP | r2scan+rvv10 | 600 | Ti6H4O14 | 11.163 | 30 | −250.02175 | 0.091 | 0.0261 |
